# The linear electro-optic effect: Ga3CoCl6, polymorph S1

The nominal charges in Ga3CoCl6 are Ga +1, Co +3 and Cl -1.

The modes are from r²SCAN+rVV10, and the response to a field from r²SCAN, in our DFT code.

A field changes the inverse of ε∞ by r times the field, which is the linear electro-optic effect. In a field too fast for the crystal to change its shape, r has two parts. The electrons' is −4d/n⁴ along a principal axis, from the second-harmonic tensor d that was calculated with the piezoelectricity. In pm/V, with the light's pairs xx, yy, zz, yz, xz and xy as rows and the field along x, y and z as columns, it is:

```
-0.366   0.407   0.161
 0.366  -0.407   0.161
 0.000   0.000   1.071
 0.000   0.182   0.000
 0.182   0.000   0.000
 0.407   0.366   0.000
```

The ions' part comes from modes that both carry a dipole p and have a Raman tensor R. A field E moves the mode by p·E/ω², which changes ε∞ by 4πR/V times that. The dipoles and tensors are those calculated for the infrared and Raman spectra. Each mode gives the following to r₅₁, the largest entry of the whole, and to its own largest entry, in pm/V:

| cm⁻¹ | Symmetry | Size of p (e/√amu) | Size of R (Å²/√amu) | To r₅₁ | Its largest |
| --- | --- | --- | --- | --- | --- |
| 82.9 | A | 0.0943 | 0.257 | 0.0000 | 0.1427 |
| 98.2 | E | 0.0547 | 0.453 | -0.0354 | 0.0523 |
| 109.5 | A | 0.0494 | 0.556 | 0.0000 | 0.1875 |
| 123.9 | E | 0.1213 | 1.038 | -0.0761 | 0.1183 |
| 137.1 | E | 0.3320 | 0.502 | -0.0899 | 0.1822 |
| 141.6 | A | 0.3473 | 1.343 | 0.0000 | 1.0271 |
| 151.3 | E | 0.2521 | 1.802 | -0.2623 | 0.2807 |
| 165.6 | A | 0.1231 | 0.407 | 0.0000 | 0.0864 |
| 207.4 | E | 0.5039 | 2.128 | -0.4319 | 0.4319 |
| 216.4 | A | 0.0620 | 2.419 | 0.0000 | 0.1841 |
| 222.8 | E | 0.6444 | 1.948 | -0.3879 | 0.3879 |
| 229.4 | A | 0.4626 | 1.910 | 0.0000 | 0.7612 |
| 266.3 | A | 0.2965 | 3.564 | 0.0000 | 0.7124 |
| 275.5 | E | 0.4565 | 1.756 | 0.0981 | 0.1593 |
| 286.7 | E | 0.4483 | 2.868 | -0.2881 | 0.2881 |
| 311.5 | A | 0.2061 | 4.357 | 0.0000 | 0.5497 |
| 318.3 | E | 0.4977 | 0.874 | 0.0911 | 0.0911 |
| 340.5 | A | 0.2736 | 1.319 | 0.0000 | 0.1490 |

Together with the electrons' part, the tensor at zero strain is:

```
-0.546  -0.346  -0.811
 0.546   0.346  -0.811
 0.000   0.000   0.571
-0.217  -1.200   0.000
-1.200   0.217   0.000
-0.346   0.546   0.000
```

So r₅₁ is 0.182 from the electrons plus -1.382 from the ions, or -1.200 pm/V. The estimate for d gives an error of 0.006, an error of 0.126 Å² in each atom's Raman slopes 0.029, the tests of the frequencies 0.004 and the error of ε∞ 0.005, which is 0.030 in quadrature. A slow field also strains the crystal, which adds a part that isn't included. The light's frequency is taken as zero.

The error bars are numerical, and rounded up. They leave out the functional's own error, which is usually the larger, and all effects of temperature.
